# A search for the first decomposition for F1-1: Ce2CuSi3S9F

Its self-consistent runs, the preliminary ones and those for corrections included. Energies and band edges depend on the program, functional, cutoff and k-points. VASP's pressures are less well converged than its energies
| Program | Functional | Cutoff (eV) | Cell | Å³/atom | k-points | Energy (eV) | Pressure (GPa) | Largest force (eV/Å) |
| --- | --- | --- | --- | --- | --- | --- | --- | --- |
| VASP | r2scan+rvv10 (spin) | 500 | Cu16Si4 | 11.700 | 4 | −205.63781 |  | 0.0251 |
| VASP | r2scan+rvv10 | 600 | Cu16Si4 | 11.543 | 6 | −205.21477 | 0.151 | 0.0025 |
| VASP | r2scan+rvv10 (spin) | 500 | Cu16Si4 | 11.543 | 11 | −205.45638 |  | 0.2121 |
| VASP | r2scan+rvv10 | 500 | Cu16Si4 | 11.543 | 11 | −205.45639 |  | 0.2121 |
| VASP | r2scan+rvv10 | 600 | Cu16Si4 | 11.543 | 22 | −205.35498 | −0.028 | 0.1921 |
| VASP | r2scan+rvv10 (spin) | 500 | Si4S8 | 24.853 | 9 | −106.35600 |  | 0.0833 |
| VASP | r2scan+rvv10 | 600 | Si4S8 | 22.899 | 6 | −106.43515 | 0.018 | 0.0068 |
| VASP | r2scan+rvv10 | 600 | Si4S8 | 22.821 | 7 | −106.44437 | 0.019 | 0.0027 |
| VASP | r2scan+rvv10 | 600 | Si4S8 | 22.821 | 28 | −106.44898 | 0.081 | 0.0061 |
| VASP | r2scan+rvv10 (spin) | 500 | Cu5Si2S7 | 17.419 | 11 | −132.75445 |  | 0.1112 |
| VASP | r2scan+rvv10 | 600 | Cu5Si2S7 | 17.182 | 12 | −132.78664 | 0.004 | 0.0155 |
| VASP | r2scan+rvv10 (spin) | 500 | Cu5Si2S7 | 17.182 | 35 | −132.77059 |  | 0.0468 |
| VASP | r2scan+rvv10 | 500 | Cu5Si2S7 | 17.182 | 35 | −132.77059 |  | 0.0463 |
| VASP | r2scan+rvv10 | 600 | Cu5Si2S7 | 17.182 | 58 | −132.75228 | 0.090 | 0.0596 |
| VASP | r2scan+rvv10 (spin) | 500 | Ce6Si2Cu2S14 | 22.105 | 6 | −375.72164 |  | 0.1084 |
| VASP | r2scan+rvv10 (spin) | 600 | Ce6Si2Cu2S14 | 21.690 | 6 | −375.81417 | −0.012 | 0.0063 |
| VASP | r2scan+rvv10 (spin) | 600 | Ce6Si2Cu2S14 | 21.690 | 16 | −375.81112 | 0.152 | 0.0043 |
| VASP | r2scan+rvv10 | 500 | Ce6Si2Cu2S14 | 21.690 | 9 | −372.20827 |  | 0.2024 |
| VASP | r2scan+rvv10 (spin) | 500 | Ce6Si2Cu2S14 | 21.690 | 9 | −375.77816 |  | 0.0119 |
| VASP | r2scan+rvv10 (spin) | 500 | Ce6Si2Cu2S14 | 21.690 | 9 | −375.77586 |  | 0.0332 |
| VASP | r2scan+rvv10 (spin) | 500 | Ce6Si2Cu2S14 | 21.690 | 15 | −375.77693 |  | 0.0307 |
| VASP | r2scan+rvv10 (spin) | 600 | Ce6Si2Cu2S14 | 21.690 | 9 | −375.80695 | 0.113 | 0.0061 |
| VASP | r2scan+rvv10 (spin) | 500 | Si2S4 | 27.699 | 11 | −53.10317 |  | 0.0246 |
| VASP | r2scan+rvv10 | 600 | Si2S4 | 24.279 | 8 | −53.18074 | 0.004 | 0.0025 |
| VASP | r2scan+rvv10 | 600 | Si2S4 | 24.246 | 8 | −53.18081 | 0.006 | 0.0011 |
| VASP | r2scan+rvv10 | 600 | Si2S4 | 24.246 | 30 | −53.17896 | 0.072 | 0.0045 |
| VASP | r2scan+rvv10 (spin) | 500 | Si4Cu10S14 | 17.481 | 6 | −265.29824 |  | 0.1703 |
| VASP | r2scan+rvv10 | 600 | Si4Cu10S14 | 17.214 | 11 | −265.29843 | 0.005 | 0.0203 |
| VASP | r2scan+rvv10 (spin) | 500 | Si4Cu10S14 | 17.214 | 18 | −265.31546 |  | 0.0292 |
| VASP | r2scan+rvv10 | 500 | Si4Cu10S14 | 17.214 | 18 | −265.31547 |  | 0.0284 |
| VASP | r2scan+rvv10 | 600 | Si4Cu10S14 | 17.214 | 36 | −265.28272 | 0.033 | 0.0246 |
| VASP | r2scan+rvv10 (spin) | 500 | Si8Cu30 | 11.723 | 4 | −389.61395 |  | 0.0376 |
| VASP | r2scan+rvv10 | 600 | Si8Cu30 | 11.544 | 4 | −389.44534 | 0.117 | 0.0029 |
| VASP | r2scan+rvv10 (spin) | 500 | Si8Cu30 | 11.544 | 8 | −389.62526 |  | 0.0401 |
| VASP | r2scan+rvv10 | 500 | Si8Cu30 | 11.544 | 8 | −389.62529 |  | 0.0396 |
| VASP | r2scan+rvv10 | 600 | Si8Cu30 | 11.544 | 10 | −389.33447 | −0.016 | 0.0331 |
| VASP | r2scan+rvv10 (spin) | 500 | Ce2S2F2 | 18.307 | 12 | −102.40643 |  | 0.0604 |
| VASP | r2scan+rvv10 (spin) | 600 | Ce2S2F2 | 18.131 | 15 | −102.42166 | 0.040 | 0.0012 |
| VASP | r2scan+rvv10 | 500 | Ce2S2F2 | 18.131 | 32 | −101.66490 |  | 0.3360 |
| VASP | r2scan+rvv10 (spin) | 500 | Ce2S2F2 | 18.131 | 32 | −102.41234 |  | 0.0058 |
| VASP | r2scan+rvv10 (spin) | 500 | Ce2S2F2 | 18.131 | 32 | −102.39275 |  | 0.0504 |
| VASP | r2scan+rvv10 (spin) | 500 | Ce4S4F4 | 18.131 | 32 | −204.67977 |  | 0.0366 |
| VASP | r2scan+rvv10 (spin) | 500 | Ce4S4F4 | 18.131 | 24 | −204.79666 |  | 0.0496 |
| VASP | r2scan+rvv10 (spin) | 500 | Ce2S2F2 | 18.131 | 39 | −102.41229 |  | 0.0047 |
| VASP | r2scan+rvv10 (spin) | 500 | Ce4S4F4 | 18.131 | 35 | −205.12146 |  | 0.1014 |
| VASP | r2scan+rvv10 (spin) | 500 | Ce4S4F4 | 18.131 | 24 | −204.81461 |  | 0.0168 |
| VASP | r2scan+rvv10 (spin) | 500 | Ce2S2F2 | 18.128 | 24 | −102.40122 |  | 0.0432 |
| VASP | r2scan+rvv10 (spin) | 500 | Ce2S2F2 | 18.131 | 16 | −102.41208 |  | 0.0043 |
| VASP | r2scan+rvv10 (spin) | 500 | Ce2S2F2 | 18.128 | 21 | −102.39989 |  | 0.0394 |
| VASP | r2scan+rvv10 (spin) | 500 | Ce2S2F2 | 18.128 | 24 | −102.38146 |  | 0.0500 |
| VASP | r2scan+rvv10 (spin) | 500 | Ce2S2F2 | 18.128 | 21 | −102.80334 |  | 0.0883 |
| VASP | r2scan+rvv10 (spin) | 600 | Ce2S2F2 | 18.313 | 20 | −102.83285 | −0.040 | 0.0043 |
| VASP | r2scan+rvv10 (spin) | 600 | Ce2S2F2 | 18.313 | 42 | −102.83435 | −0.068 | 0.0041 |
| VASP | r2scan+rvv10 (spin) | 500 | Ce2S2F2 | 18.313 | 42 | −102.82413 |  | 0.0064 |
| VASP | r2scan+rvv10 (spin) | 500 | Ce2S2F2 | 18.313 | 42 | −102.82373 |  | 0.0043 |
| VASP | r2scan+rvv10 (spin) | 500 | Ce4S4F4 | 18.313 | 26 | −204.56735 |  | 0.1348 |
| VASP | r2scan+rvv10 (spin) | 500 | Ce4S4F4 | 18.313 | 50 | −205.11497 |  | 0.1152 |
| VASP | r2scan+rvv10 (spin) | 500 | Ce4S4F4 | 18.313 | 34 | −205.64830 |  | 0.0035 |
| VASP | r2scan+rvv10 (spin) | 500 | Ce2S2F2 | 18.313 | 55 | −102.82423 |  | 0.0050 |
| VASP | r2scan+rvv10 (spin) | 500 | Ce4S4F4 | 18.313 | 34 | −205.64415 |  | 0.0044 |
| VASP | r2scan+rvv10 (spin) | 600 | Ce2S2F2 | 18.313 | 80 | −102.83474 | −0.093 | 0.0080 |
| VASP | r2scan+rvv10 (spin) | 500 | Ce8Si6S24 | 22.970 | 4 | −548.73020 |  | 0.0877 |
| VASP | r2scan+rvv10 (spin) | 600 | Ce8Si6S24 | 22.266 | 4 | −548.95453 | 0.036 | 0.0128 |
| VASP | r2scan+rvv10 (spin) | 600 | Ce8Si6S24 | 22.266 | 10 | −548.96147 | 0.111 | 0.0126 |
| VASP | r2scan+rvv10 | 500 | Ce8Si6S24 | 22.266 | 6 | −543.70112 |  | 0.1872 |
| VASP | r2scan+rvv10 (spin) | 500 | Ce8Si6S24 | 22.266 | 6 | −548.89436 |  | 0.0111 |
| VASP | r2scan+rvv10 (spin) | 500 | Ce8Si6S24 | 22.266 | 6 | −548.88226 |  | 0.0126 |
| VASP | r2scan+rvv10 (spin) | 500 | Ce8Si6S24 | 22.266 | 6 | −548.78621 |  | 0.0631 |
| VASP | r2scan+rvv10 (spin) | 500 | Ce8Si6S24 | 22.266 | 6 | −548.78229 |  | 0.0634 |
| VASP | r2scan+rvv10 (spin) | 600 | Ce8Si6S24 | 22.266 | 8 | −548.96136 | 0.110 | 0.0128 |
| VASP | r2scan+rvv10 (spin) | 500 | Ce6Cu1Si2S14 | 22.643 | 6 | −364.36941 |  | 0.1821 |
| VASP | r2scan+rvv10 (spin) | 600 | Ce6Cu1Si2S14 | 21.913 | 6 | −364.53010 | −0.039 | 0.0182 |
| VASP | r2scan+rvv10 | 500 | Ce6Cu1Si2S14 | 21.913 | 16 | −361.90749 |  | 0.2793 |
| VASP | r2scan+rvv10 (spin) | 500 | Ce6Cu1Si2S14 | 21.913 | 16 | −364.44093 |  | 0.0680 |
| VASP | r2scan+rvv10 (spin) | 500 | Ce6Cu1Si2S14 | 21.913 | 16 | −364.41440 |  | 0.0699 |
| VASP | r2scan+rvv10 (spin) | 500 | Ce6Cu1Si2S14 | 21.913 | 40 | −364.46751 |  | 0.0404 |
